# A comparison of methods: K3Na7Li8Si6O3F36 (part 2 of 2)

The nominal charges in K3Na7Li8Si6O3F36 are K +1, Na +1, Li +1, Si +4, O -2 and F -1.

VASP's OUTCAR for polymorph S93, relaxed in r2SCAN+rVV10
  FREE ENERGIE OF THE ION-ELECTRON SYSTEM (eV)
  ---------------------------------------------------
  free  energy   TOTEN  =      -454.45490131 eV
  energy  without entropy=     -454.45490131  energy(sigma->0) =     -454.45490131
  in kB      -2.64339    -2.72678    -2.53992     0.00943    -0.05563    -0.04189
  external pressure =       -2.64 kB  Pullay stress =        0.00 kB
 VOLUME and BASIS-vectors are now :
 -----------------------------------------------------------------------------
  energy-cutoff  :      600.00
  volume of cell :      767.83
      direct lattice vectors                 reciprocal lattice vectors
     8.191337305  0.001216621 -0.001424926     0.122080330 -0.020490965 -0.016677575
     1.609403224  9.581857356  0.008092991    -0.000015483  0.104366412  0.000104667
     1.334824711 -0.009612965  9.782766574     0.000017795 -0.000089324  0.102218057
  length of vectors
     8.191337520  9.716081239  9.873417405     0.124906478  0.104366465  0.102218097

VASP's OUTCAR for polymorph S109, relaxed in r2SCAN+D3(BJ)
  FREE ENERGIE OF THE ION-ELECTRON SYSTEM (eV)
  ---------------------------------------------------
  free  energy   TOTEN  =      -472.06750167 eV
  energy  without entropy=     -472.06750167  energy(sigma->0) =     -472.06750167
 Edisp (eV)   -3.82533
  in kB      -2.46956    -2.51189    -2.47848    -0.00327     0.01280    -0.01633
  external pressure =       -2.49 kB  Pullay stress =        0.00 kB
 VOLUME and BASIS-vectors are now :
 -----------------------------------------------------------------------------
  energy-cutoff  :      600.00
  volume of cell :      761.72
      direct lattice vectors                 reciprocal lattice vectors
     8.192448392 -0.000532092  0.000829652     0.122063558 -0.027628154 -0.016997773
     2.148518892  9.492596146 -0.000414871     0.000007218  0.105343463 -0.003715846
     1.442139607  0.345399627  9.794808655    -0.000010339  0.000006802  0.102096181
  length of vectors
     8.192448451  9.732703386  9.906429434     0.126300243  0.105408978  0.102096182

VASP's OUTCAR for polymorph S109, relaxed in r2SCAN+D4
  FREE ENERGIE OF THE ION-ELECTRON SYSTEM (eV)
  ---------------------------------------------------
  free  energy   TOTEN  =      -470.30658334 eV
  energy  without entropy=     -470.30658334  energy(sigma->0) =     -470.30658334
  Edisp (eV):   -2.02721
  in kB      -2.81201    -2.80998    -2.79780    -0.06586    -0.00911     0.02905
  external pressure =       -2.81 kB  Pullay stress =        0.00 kB
 VOLUME and BASIS-vectors are now :
 -----------------------------------------------------------------------------
  energy-cutoff  :      600.00
  volume of cell :      771.20
      direct lattice vectors                 reciprocal lattice vectors
     8.227888656 -0.007656249 -0.002143736     0.121507941 -0.027424519 -0.016898351
     2.149562921  9.527867829 -0.006404582     0.000096692  0.104931013 -0.003643126
     1.444520701  0.340127847  9.834858572     0.000026548  0.000062355  0.101673088
  length of vectors
     8.227892498  9.767339818  9.946193752     0.125705362  0.104994282  0.101673111

VASP's OUTCAR for polymorph S109, relaxed in r2SCAN+rVV10
  FREE ENERGIE OF THE ION-ELECTRON SYSTEM (eV)
  ---------------------------------------------------
  free  energy   TOTEN  =      -454.47026010 eV
  energy  without entropy=     -454.47026010  energy(sigma->0) =     -454.47026010
  in kB      -2.62517    -2.66861    -2.46212    -0.01055    -0.02265    -0.06315
  external pressure =       -2.59 kB  Pullay stress =        0.00 kB
 VOLUME and BASIS-vectors are now :
 -----------------------------------------------------------------------------
  energy-cutoff  :      600.00
  volume of cell :      761.45
      direct lattice vectors                 reciprocal lattice vectors
     8.193925621  0.030733481  0.007889316     0.122159725 -0.027138747 -0.016938251
     2.113898641  9.500387623  0.023890480    -0.000391808  0.105354801 -0.003482587
     1.430791045  0.328997760  9.791828493    -0.000097469 -0.000235183  0.102148116
  length of vectors
     8.193987056  9.732754143  9.901278088     0.126279113  0.105413073  0.102148433

VASP's OUTCAR for polymorph S187, relaxed in r2SCAN+D3(BJ)
  FREE ENERGIE OF THE ION-ELECTRON SYSTEM (eV)
  ---------------------------------------------------
  free  energy   TOTEN  =      -471.86240782 eV
  energy  without entropy=     -471.86240782  energy(sigma->0) =     -471.86240782
 Edisp (eV)   -3.75832
  in kB      -2.55086    -2.49228    -2.59946     0.01285    -0.01954    -0.03194
  external pressure =       -2.55 kB  Pullay stress =        0.00 kB
 VOLUME and BASIS-vectors are now :
 -----------------------------------------------------------------------------
  energy-cutoff  :      600.00
  volume of cell :      775.38
      direct lattice vectors                 reciprocal lattice vectors
     7.804148023  0.000660192 -0.000988536     0.128135987  0.022701826  0.007276791
    -1.752713075  9.893818517 -0.003041411    -0.000008253  0.101072469  0.002345570
    -0.528993482 -0.233089666 10.042155242     0.000012611  0.000032846  0.099581644
  length of vectors
     7.804148114 10.047868293 10.058779588     0.130334783  0.101099683  0.099581650

VASP's OUTCAR for polymorph S187, relaxed in r2SCAN+D4
  FREE ENERGIE OF THE ION-ELECTRON SYSTEM (eV)
  ---------------------------------------------------
  free  energy   TOTEN  =      -470.13040892 eV
  energy  without entropy=     -470.13040892  energy(sigma->0) =     -470.13040892
  Edisp (eV):   -1.99313
  in kB      -2.75499    -2.71378    -2.77981     0.00569    -0.05690    -0.11269
  external pressure =       -2.75 kB  Pullay stress =        0.00 kB
 VOLUME and BASIS-vectors are now :
 -----------------------------------------------------------------------------
  energy-cutoff  :      600.00
  volume of cell :      784.49
      direct lattice vectors                 reciprocal lattice vectors
     7.842381802  0.000520992 -0.006014584     0.127516414  0.022623682  0.007346949
    -1.761480214  9.930577261 -0.006611964    -0.000004860  0.100699807  0.002386009
    -0.538044869 -0.238712275 10.073583457     0.000076132  0.000079604  0.099275493
  length of vectors
     7.842384126 10.085594727 10.090766051     0.129716014  0.100728071  0.099275554

VASP's OUTCAR for polymorph S187, relaxed in r2SCAN+rVV10
  FREE ENERGIE OF THE ION-ELECTRON SYSTEM (eV)
  ---------------------------------------------------
  free  energy   TOTEN  =      -454.25464976 eV
  energy  without entropy=     -454.25464976  energy(sigma->0) =     -454.25464976
  in kB      -2.70744    -2.76895    -2.56540    -0.05221     0.01965    -0.05245
  external pressure =       -2.68 kB  Pullay stress =        0.00 kB
 VOLUME and BASIS-vectors are now :
 -----------------------------------------------------------------------------
  energy-cutoff  :      600.00
  volume of cell :      775.02
      direct lattice vectors                 reciprocal lattice vectors
     7.805511936  0.015346896 -0.000196842     0.128101539  0.006934035  0.022908710
    -0.547555473 10.049833854  0.019939989    -0.000195548  0.099488580  0.002469002
    -1.753123891 -0.248597776  9.878410911     0.000002947 -0.000200684  0.101226329
  length of vectors
     7.805527026 10.064759068 10.035848064     0.130318434  0.099519403  0.101226528

VASP's OUTCAR for LiF, relaxed in r2SCAN+D3(BJ)
  FREE ENERGIE OF THE ION-ELECTRON SYSTEM (eV)
  ---------------------------------------------------
  free  energy   TOTEN  =       -13.78564273 eV
  energy  without entropy=      -13.78564273  energy(sigma->0) =      -13.78564273
 Edisp (eV)   -0.17793
  in kB      -4.79802    -4.79802    -4.79802    -0.00000    -0.00000     0.00000
  external pressure =       -4.80 kB  Pullay stress =        0.00 kB
 VOLUME and BASIS-vectors are now :
 -----------------------------------------------------------------------------
  energy-cutoff  :      600.00
  volume of cell :       15.55
      direct lattice vectors                 reciprocal lattice vectors
    -0.000000000  1.980978514  1.980978514    -0.252400517  0.252400517  0.252400517
     1.980978514 -0.000000000  1.980978514     0.252400517 -0.252400517  0.252400517
     1.980978514  1.980978514 -0.000000000     0.252400517  0.252400517 -0.252400517
  length of vectors
     2.801526681  2.801526681  2.801526681     0.437170518  0.437170518  0.437170518

VASP's OUTCAR for LiF, relaxed in r2SCAN+D4
  FREE ENERGIE OF THE ION-ELECTRON SYSTEM (eV)
  ---------------------------------------------------
  free  energy   TOTEN  =       -13.66429405 eV
  energy  without entropy=      -13.66429405  energy(sigma->0) =      -13.66429405
  Edisp (eV):   -0.05459
  in kB      -3.28006    -3.28006    -3.28006    -0.00000     0.00000     0.00000
  external pressure =       -3.28 kB  Pullay stress =        0.00 kB
 VOLUME and BASIS-vectors are now :
 -----------------------------------------------------------------------------
  energy-cutoff  :      600.00
  volume of cell :       15.76
      direct lattice vectors                 reciprocal lattice vectors
     0.000000000  1.990060688  1.990060688    -0.251248619  0.251248619  0.251248619
     1.990060688 -0.000000000  1.990060688     0.251248619 -0.251248619  0.251248619
     1.990060688  1.990060688 -0.000000000     0.251248619  0.251248619 -0.251248619
  length of vectors
     2.814370815  2.814370815  2.814370815     0.435175374  0.435175374  0.435175374

VASP's OUTCAR for LiF, relaxed in r2SCAN+rVV10
  FREE ENERGIE OF THE ION-ELECTRON SYSTEM (eV)
  ---------------------------------------------------
  free  energy   TOTEN  =       -13.28390211 eV
  energy  without entropy=      -13.28390211  energy(sigma->0) =      -13.28390211
  in kB      -3.55514    -3.55514    -3.55514     0.00000     0.00000    -0.00000
  external pressure =       -3.56 kB  Pullay stress =        0.00 kB
 VOLUME and BASIS-vectors are now :
 -----------------------------------------------------------------------------
  energy-cutoff  :      600.00
  volume of cell :       15.68
      direct lattice vectors                 reciprocal lattice vectors
     0.000000000  1.986778687  1.986778687    -0.251663662  0.251663662  0.251663662
     1.986778687 -0.000000000  1.986778687     0.251663662 -0.251663662  0.251663662
     1.986778687  1.986778687 -0.000000000     0.251663662  0.251663662 -0.251663662
  length of vectors
     2.809729365  2.809729365  2.809729365     0.435894249  0.435894249  0.435894249

VASP's OUTCAR for NaF, relaxed in r2SCAN+D3(BJ)
  FREE ENERGIE OF THE ION-ELECTRON SYSTEM (eV)
  ---------------------------------------------------
  free  energy   TOTEN  =       -12.77821878 eV
  energy  without entropy=      -12.77821878  energy(sigma->0) =      -12.77821878
 Edisp (eV)   -0.17548
  in kB      -1.36501    -1.36501    -1.36501     0.00000    -0.00000     0.00000
  external pressure =       -1.37 kB  Pullay stress =        0.00 kB
 VOLUME and BASIS-vectors are now :
 -----------------------------------------------------------------------------
  energy-cutoff  :      600.00
  volume of cell :       23.49
      direct lattice vectors                 reciprocal lattice vectors
    -0.000000000  2.272998763  2.272998763    -0.219973723  0.219973723  0.219973723
     2.272998763 -0.000000000  2.272998763     0.219973723 -0.219973723  0.219973723
     2.272998763  2.272998763 -0.000000000     0.219973723  0.219973723 -0.219973723
  length of vectors
     3.214505678  3.214505678  3.214505678     0.381005664  0.381005664  0.381005664

VASP's OUTCAR for NaF, relaxed in r2SCAN+D4
  FREE ENERGIE OF THE ION-ELECTRON SYSTEM (eV)
  ---------------------------------------------------
  free  energy   TOTEN  =       -12.64878843 eV
  energy  without entropy=      -12.64878843  energy(sigma->0) =      -12.64878843
  Edisp (eV):   -0.04424
  in kB      -1.62276    -1.62276    -1.62276    -0.00000     0.00000     0.00000
  external pressure =       -1.62 kB  Pullay stress =        0.00 kB
 VOLUME and BASIS-vectors are now :
 -----------------------------------------------------------------------------
  energy-cutoff  :      600.00
  volume of cell :       23.86
      direct lattice vectors                 reciprocal lattice vectors
     0.000000000  2.284914227  2.284914227    -0.218826595  0.218826595  0.218826595
     2.284914227 -0.000000000  2.284914227     0.218826595 -0.218826595  0.218826595
     2.284914227  2.284914227 -0.000000000     0.218826595  0.218826595 -0.218826595
  length of vectors
     3.231356688  3.231356688  3.231356688     0.379018781  0.379018781  0.379018781

VASP's OUTCAR for NaF, relaxed in r2SCAN+rVV10
  FREE ENERGIE OF THE ION-ELECTRON SYSTEM (eV)
  ---------------------------------------------------
  free  energy   TOTEN  =       -12.09073756 eV
  energy  without entropy=      -12.09073756  energy(sigma->0) =      -12.09073756
  in kB      -0.93169    -0.93169    -0.93169     0.00000    -0.00000     0.00000
  external pressure =       -0.93 kB  Pullay stress =        0.00 kB
 VOLUME and BASIS-vectors are now :
 -----------------------------------------------------------------------------
  energy-cutoff  :      600.00
  volume of cell :       23.59
      direct lattice vectors                 reciprocal lattice vectors
    -0.000000000  2.276183600  2.276183600    -0.219665936  0.219665936  0.219665936
     2.276183600  0.000000000  2.276183600     0.219665936 -0.219665936  0.219665936
     2.276183600  2.276183600  0.000000000     0.219665936  0.219665936 -0.219665936
  length of vectors
     3.219009718  3.219009718  3.219009718     0.380472561  0.380472561  0.380472561

VASP's OUTCAR for SiO2, relaxed in r2SCAN+D3(BJ)
  FREE ENERGIE OF THE ION-ELECTRON SYSTEM (eV)
  ---------------------------------------------------
  free  energy   TOTEN  =       -90.21627342 eV
  energy  without entropy=      -90.21627342  energy(sigma->0) =      -90.21627342
 Edisp (eV)   -0.64133
  in kB      -2.06134    -2.06134    -1.99861    -0.00000     0.00000    -0.00000
  external pressure =       -2.04 kB  Pullay stress =        0.00 kB
 VOLUME and BASIS-vectors are now :
 -----------------------------------------------------------------------------
  energy-cutoff  :      600.00
  volume of cell :      110.76
      direct lattice vectors                 reciprocal lattice vectors
     4.875218090 -0.000000000  0.000000000     0.205119029  0.118425527 -0.000000000
    -2.437609045  4.222062715  0.000000000     0.000000000  0.236851053 -0.000000000
     0.000000000  0.000000000  5.381059940    -0.000000000 -0.000000000  0.185836993
  length of vectors
     4.875218090  4.875218090  5.381059940     0.236851053  0.236851053  0.185836993

VASP's OUTCAR for SiO2, relaxed in r2SCAN+D4
  FREE ENERGIE OF THE ION-ELECTRON SYSTEM (eV)
  ---------------------------------------------------
  free  energy   TOTEN  =       -90.22586645 eV
  energy  without entropy=      -90.22586645  energy(sigma->0) =      -90.22586645
  Edisp (eV):   -0.64899
  in kB      -2.08237    -2.08237    -2.01730     0.00000     0.00000    -0.00000
  external pressure =       -2.06 kB  Pullay stress =        0.00 kB
 VOLUME and BASIS-vectors are now :
 -----------------------------------------------------------------------------
  energy-cutoff  :      600.00
  volume of cell :      111.12
      direct lattice vectors                 reciprocal lattice vectors
     4.881027702 -0.000000000  0.000000000     0.204874887  0.118284571 -0.000000000
    -2.440513851  4.227093986  0.000000000     0.000000000  0.236569143 -0.000000000
     0.000000000  0.000000000  5.385773344    -0.000000000 -0.000000000  0.185674357
  length of vectors
     4.881027702  4.881027702  5.385773344     0.236569143  0.236569143  0.185674357

VASP's OUTCAR for SiO2, relaxed in r2SCAN+rVV10
  FREE ENERGIE OF THE ION-ELECTRON SYSTEM (eV)
  ---------------------------------------------------
  free  energy   TOTEN  =       -88.09428626 eV
  energy  without entropy=      -88.09428626  energy(sigma->0) =      -88.09428626
  in kB      -1.76107    -1.76107    -1.68314     0.00000    -0.00000     0.00000
  external pressure =       -1.74 kB  Pullay stress =        0.00 kB
 VOLUME and BASIS-vectors are now :
 -----------------------------------------------------------------------------
  energy-cutoff  :      600.00
  volume of cell :      110.12
      direct lattice vectors                 reciprocal lattice vectors
     4.864309064 -0.000000000  0.000000000     0.205579043  0.118691116 -0.000000000
    -2.432154532  4.212615222  0.000000000     0.000000000  0.237382231 -0.000000000
     0.000000000  0.000000000  5.374043635    -0.000000000 -0.000000000  0.186079620
  length of vectors
     4.864309064  4.864309064  5.374043635     0.237382231  0.237382231  0.186079620

VASP's OUTCAR for K2SiF6, relaxed in r2SCAN+D3(BJ)
  FREE ENERGIE OF THE ION-ELECTRON SYSTEM (eV)
  ---------------------------------------------------
  free  energy   TOTEN  =      -151.21895621 eV
  energy  without entropy=     -151.21895621  energy(sigma->0) =     -151.21895621
 Edisp (eV)   -1.11862
  in kB      -3.10052    -3.10052    -3.12371     0.00000    -0.00000     0.00000
  external pressure =       -3.11 kB  Pullay stress =        0.00 kB
 VOLUME and BASIS-vectors are now :
 -----------------------------------------------------------------------------
  energy-cutoff  :      600.00
  volume of cell :      241.86
      direct lattice vectors                 reciprocal lattice vectors
     5.555045560 -0.000000000  0.000000000     0.180016525  0.103932589 -0.000000000
    -2.777522780  4.810810574  0.000000000     0.000000000  0.207865179 -0.000000000
     0.000000000  0.000000000  9.050209617    -0.000000000 -0.000000000  0.110494678
  length of vectors
     5.555045560  5.555045560  9.050209617     0.207865179  0.207865179  0.110494678

VASP's OUTCAR for K2SiF6, relaxed in r2SCAN+D4
  FREE ENERGIE OF THE ION-ELECTRON SYSTEM (eV)
  ---------------------------------------------------
  free  energy   TOTEN  =      -150.78496445 eV
  energy  without entropy=     -150.78496445  energy(sigma->0) =     -150.78496445
  Edisp (eV):   -0.67652
  in kB      -2.78119    -2.78119    -2.78487     0.00000     0.00000     0.00000
  external pressure =       -2.78 kB  Pullay stress =        0.00 kB
 VOLUME and BASIS-vectors are now :
 -----------------------------------------------------------------------------
  energy-cutoff  :      600.00
  volume of cell :      244.02
      direct lattice vectors                 reciprocal lattice vectors
     5.570226520 -0.000000000  0.000000000     0.179525913  0.103649334 -0.000000000
    -2.785113260  4.823957671  0.000000000     0.000000000  0.207298668 -0.000000000
     0.000000000  0.000000000  9.081278807    -0.000000000 -0.000000000  0.110116650
  length of vectors
     5.570226520  5.570226520  9.081278807     0.207298668  0.207298668  0.110116650

VASP's OUTCAR for K2SiF6, relaxed in r2SCAN+rVV10
  FREE ENERGIE OF THE ION-ELECTRON SYSTEM (eV)
  ---------------------------------------------------
  free  energy   TOTEN  =      -145.90173691 eV
  energy  without entropy=     -145.90173691  energy(sigma->0) =     -145.90173691
  in kB      -5.23039    -5.23039    -5.21117     0.00000     0.00000     0.00000
  external pressure =       -5.22 kB  Pullay stress =        0.00 kB
 VOLUME and BASIS-vectors are now :
 -----------------------------------------------------------------------------
  energy-cutoff  :      600.00
  volume of cell :      240.07
      direct lattice vectors                 reciprocal lattice vectors
     5.542462309  0.000000000  0.000000000     0.180425223  0.104168551 -0.000000000
    -2.771231155  4.799913159  0.000000000    -0.000000000  0.208337103  0.000000000
     0.000000000  0.000000000  9.023922275     0.000000000 -0.000000000  0.110816557
  length of vectors
     5.542462309  5.542462309  9.023922275     0.208337103  0.208337103  0.110816557

VASP's OUTCAR for KNaSiF6, relaxed in r2SCAN+D3(BJ)
  FREE ENERGIE OF THE ION-ELECTRON SYSTEM (eV)
  ---------------------------------------------------
  free  energy   TOTEN  =      -281.28330134 eV
  energy  without entropy=     -281.28330134  energy(sigma->0) =     -281.28330134
 Edisp (eV)   -2.06212
  in kB      -2.22103    -2.23428    -2.20602     0.00000     0.00000     0.03402
  external pressure =       -2.22 kB  Pullay stress =        0.00 kB
 VOLUME and BASIS-vectors are now :
 -----------------------------------------------------------------------------
  energy-cutoff  :      600.00
  volume of cell :      474.39
      direct lattice vectors                 reciprocal lattice vectors
    -5.381429045  0.000000000 -0.015380194    -0.185820235 -0.000000000 -0.001403868
     0.070079397 -0.000000000 -9.275921352     0.000308104  0.000000000 -0.107803675
     0.000000000 -9.503156291  0.000000000    -0.000000000 -0.105228197  0.000000000
  length of vectors
     5.381451023  9.276186072  9.503156291     0.185825538  0.107804115  0.105228197

VASP's OUTCAR for KNaSiF6, relaxed in r2SCAN+D4
  FREE ENERGIE OF THE ION-ELECTRON SYSTEM (eV)
  ---------------------------------------------------
  free  energy   TOTEN  =      -280.46814849 eV
  energy  without entropy=     -280.46814849  energy(sigma->0) =     -280.46814849
  Edisp (eV):   -1.21812
  in kB      -2.50147    -2.20242    -2.43946     0.00000     0.00000     0.06678
  external pressure =       -2.38 kB  Pullay stress =        0.00 kB
 VOLUME and BASIS-vectors are now :
 -----------------------------------------------------------------------------
  energy-cutoff  :      600.00
  volume of cell :      481.64
      direct lattice vectors                 reciprocal lattice vectors
    -5.418202630  0.000000000 -0.035760423    -0.184558405 -0.000000000 -0.000703742
     0.035560167 -0.000000000 -9.325755799     0.000707705  0.000000000 -0.107227216
     0.000000000 -9.531706031  0.000000000    -0.000000000 -0.104913013  0.000000000
  length of vectors
     5.418320639  9.325823597  9.531706031     0.184559746  0.107229552  0.104913013

VASP's OUTCAR for KNaSiF6, relaxed in r2SCAN+rVV10
  FREE ENERGIE OF THE ION-ELECTRON SYSTEM (eV)
  ---------------------------------------------------
  free  energy   TOTEN  =      -270.60131997 eV
  energy  without entropy=     -270.60131997  energy(sigma->0) =     -270.60131997
  in kB      -1.29995    -2.36954    -2.05096     0.00000     0.00000    -0.02564
  external pressure =       -1.91 kB  Pullay stress =        0.00 kB
 VOLUME and BASIS-vectors are now :
 -----------------------------------------------------------------------------
  energy-cutoff  :      600.00
  volume of cell :      469.84
      direct lattice vectors                 reciprocal lattice vectors
    -5.352498986 -0.000000000 -0.062023044    -0.186826054  0.000000000 -0.000221444
     0.010952600  0.000000000 -9.240381518     0.001254009 -0.000000000 -0.108219153
    -0.000000000 -9.499451150  0.000000000     0.000000000 -0.105269240  0.000000000
  length of vectors
     5.352858325  9.240388009  9.499451150     0.186826185  0.108226419  0.105269240

VASP's OUTCAR for SiF4 gas, relaxed in r2SCAN+D3(BJ)
  FREE ENERGIE OF THE ION-ELECTRON SYSTEM (eV)
  ---------------------------------------------------
  free  energy   TOTEN  =       -37.83259498 eV
  energy  without entropy=      -37.83259498  energy(sigma->0) =      -37.83259498
 Edisp (eV)   -0.01628
  in kB      -0.05294    -0.03644    -0.05933     0.00101    -0.00047     0.00196
  external pressure =       -0.05 kB  Pullay stress =        0.00 kB
 VOLUME and BASIS-vectors are now :
 -----------------------------------------------------------------------------
  energy-cutoff  :      600.00
  volume of cell :     2550.85
      direct lattice vectors                 reciprocal lattice vectors
    13.446910000  0.000000000 -0.000000000     0.074366527 -0.000000000 -0.000000000
     0.000000000 13.725350000  0.000000000    -0.000000000  0.072857887 -0.000000000
     0.000000000  0.000000000 13.820970000     0.000000000 -0.000000000  0.072353822
  length of vectors
    13.446910000 13.725350000 13.820970000     0.074366527  0.072857887  0.072353822

VASP's OUTCAR for SiF4 gas, relaxed in r2SCAN+D4
  FREE ENERGIE OF THE ION-ELECTRON SYSTEM (eV)
  ---------------------------------------------------
  free  energy   TOTEN  =       -37.83596675 eV
  energy  without entropy=      -37.83596675  energy(sigma->0) =      -37.83596675
  Edisp (eV):   -0.01967
  in kB      -0.05318    -0.03675    -0.05966     0.00089    -0.00046     0.00198
  external pressure =       -0.05 kB  Pullay stress =        0.00 kB
 VOLUME and BASIS-vectors are now :
 -----------------------------------------------------------------------------
  energy-cutoff  :      600.00
  volume of cell :     2550.85
      direct lattice vectors                 reciprocal lattice vectors
    13.446910000  0.000000000 -0.000000000     0.074366527 -0.000000000 -0.000000000
     0.000000000 13.725350000  0.000000000    -0.000000000  0.072857887 -0.000000000
     0.000000000  0.000000000 13.820970000     0.000000000 -0.000000000  0.072353822
  length of vectors
    13.446910000 13.725350000 13.820970000     0.074366527  0.072857887  0.072353822

VASP's OUTCAR for SiF4 gas, relaxed in r2SCAN+rVV10
  FREE ENERGIE OF THE ION-ELECTRON SYSTEM (eV)
  ---------------------------------------------------
  free  energy   TOTEN  =       -36.42359599 eV
  energy  without entropy=      -36.42359599  energy(sigma->0) =      -36.42359599
  in kB      -0.07096    -0.05196    -0.07614    -0.00043    -0.00102     0.00304
  external pressure =       -0.07 kB  Pullay stress =        0.00 kB
 VOLUME and BASIS-vectors are now :
 -----------------------------------------------------------------------------
  energy-cutoff  :      600.00
  volume of cell :     2550.85
      direct lattice vectors                 reciprocal lattice vectors
    13.446910000  0.000000000  0.000000000     0.074366527 -0.000000000 -0.000000000
     0.000000000 13.725350000  0.000000000    -0.000000000  0.072857887 -0.000000000
     0.000000000  0.000000000 13.820970000    -0.000000000 -0.000000000  0.072353822
  length of vectors
    13.446910000 13.725350000 13.820970000     0.074366527  0.072857887  0.072353822
